# A search for hops corrected by DFT for S79: NaFeCuO2

Its self-consistent runs
| Program | Functional | Cutoff (eV) | Cell | Å³/atom | k-points | Energy (eV) | Pressure (GPa) | Largest force (eV/Å) |
| --- | --- | --- | --- | --- | --- | --- | --- | --- |
| VASP | r2scan+rvv10 (spin, charge +1) | 600 | Na16Cu17Fe16O32 | 11.846 | 4 | −761.42358 | −0.853 | 0.8001 |
| VASP | r2scan+rvv10 (spin, charge +1) | 600 | Na16Cu17Fe16O32 | 11.846 | 4 | −761.52354 | −0.656 | 0.2147 |
| VASP | r2scan+rvv10 (spin, charge +1) | 600 | Na16Cu17Fe16O32 | 11.846 | 4 | −761.47279 | −0.974 | 0.5420 |
| VASP | r2scan+rvv10 (spin, charge +1) | 600 | Na16Cu17Fe16O32 | 11.846 | 4 | −761.56982 | −0.680 | 0.1916 |
| VASP | r2scan+rvv10 (spin, charge +1) | 600 | Na16Cu17Fe16O32 | 11.846 | 4 | −761.48488 | −0.944 | 0.7771 |
| VASP | r2scan+rvv10 (spin, charge +1) | 600 | Na16Cu17Fe16O32 | 11.846 | 4 | −761.54952 | −0.659 | 0.2684 |
| VASP | r2scan+rvv10 (spin, charge +1) | 600 | Na16Cu17Fe16O32 | 11.846 | 4 | −761.56310 | −0.627 | 0.1031 |
| VASP | r2scan+rvv10 (spin, charge +1) | 600 | Na16Cu17Fe16O32 | 11.846 | 4 | −761.46026 | −1.012 | 0.4542 |
| VASP | r2scan+rvv10 (spin, charge +1) | 600 | Na16Cu17Fe16O32 | 11.846 | 4 | −761.52013 | −0.704 | 0.1576 |
| VASP | r2scan+rvv10 (spin, charge +1) | 600 | Na16Cu17Fe16O32 | 11.846 | 4 | −761.50959 | −0.690 | 0.1319 |
| VASP | r2scan+rvv10 (spin, charge +1) | 600 | Na16Cu17Fe16O32 | 11.846 | 4 | −761.46347 | −0.665 | 0.6196 |
| VASP | r2scan+rvv10 (spin, charge +1) | 600 | Na16Cu17Fe16O32 | 11.846 | 4 | −761.49989 | −0.732 | 0.0690 |
| VASP | r2scan+rvv10 (spin, charge +1) | 600 | Na16Cu17Fe16O32 | 11.846 | 4 | −761.50489 | −0.690 | 0.1069 |
